# A shear to the peak of the stress for S2: La2Cr5O18

Its self-consistent runs, the preliminary ones and those for corrections included. Energies and band edges depend on the cutoff and k-points, and different programs and functionals share no zero. A gap that is reported also takes in k-points off these meshes
| Program | Functional | Cutoff (eV) | Cell | Å³/atom | k-points | Energy (eV) | Band edges on its mesh (eV) | Pressure (GPa) | Largest force (eV/Å) |
| --- | --- | --- | --- | --- | --- | --- | --- | --- | --- |
| Our DFT code | r2scan+rvv10 | 500 | La2Cr5O18 | 15.100 | 12 | −39672.66451 | 3.1485 5.6799 | −0.003 | 0.0024 |
| Our DFT code | r2scan+rvv10 | 500 | La2Cr5O18 | 15.100 | 33 | −39672.66445 | 3.1485 5.6799 | −0.003 | 0.0024 |
| Our DFT code | r2scan+rvv10 | 500 | La2Cr5O18 | 15.100 | 28 | −39672.66149 | 3.1483 5.7153 | −0.006 | 0.0011 |
| Our DFT code | r2scan+rvv10 | 500 | La2Cr5O18 | 15.251 | 28 | −39672.65210 | 3.0462 5.6040 | −0.452 | 0.0012 |
| Our DFT code | r2scan+rvv10 | 500 | La2Cr5O18 | 15.251 | 28 | −39672.65761 | 3.0406 5.5970 | −0.235 | 0.0012 |
| Our DFT code | r2scan+rvv10 | 500 | La2Cr5O18 | 15.251 | 28 | −39672.64990 | 3.0280 5.6114 | −0.483 | 0.0022 |
| Our DFT code | r2scan+rvv10 | 500 | La2Cr5O18 | 15.100 | 28 | −39672.65881 | 3.1473 5.7155 | −0.014 | 0.0012 |
| Our DFT code | r2scan+rvv10 | 500 | La2Cr5O18 | 15.100 | 28 | −39672.65899 | 3.1510 5.7162 | −0.022 | 0.0011 |
| Our DFT code | r2scan+rvv10 | 500 | La2Cr5O18 | 15.097 | 28 | −39672.66149 | 3.1496 5.7170 | 0.001 | 0.0016 |
| Our DFT code | r2scan+rvv10 | 500 | La2Cr5O18 | 15.091 | 28 | −39672.61764 | 3.1654 5.7272 | −0.013 | 0.0007 |
| Our DFT code | r2scan+rvv10 | 500 | La2Cr5O18 | 15.098 | 28 | −39672.61770 | 3.1599 5.7203 | 0.009 | 0.0010 |
| Our DFT code | r2scan+rvv10 | 500 | La2Cr5O18 | 15.100 | 28 | −39672.61773 | 3.1588 5.7192 | 0.001 | 0.0020 |
| Our DFT code | r2scan+rvv10 | 500 | La2Cr5O18 | 15.103 | 28 | −39672.47470 | 3.1971 5.7317 | −0.034 | 0.0011 |
| Our DFT code | r2scan+rvv10 | 500 | La2Cr5O18 | 15.118 | 28 | −39672.47420 | 3.1857 5.7183 | 0.014 | 0.0018 |
| Our DFT code | r2scan+rvv10 | 500 | La2Cr5O18 | 15.123 | 28 | −39672.47431 | 3.1818 5.7144 | 0.001 | 0.0012 |
| Our DFT code | r2scan+rvv10 | 500 | La2Cr5O18 | 15.146 | 28 | −39672.23187 | 3.2202 5.7205 | 0.019 | 0.0004 |
| Our DFT code | r2scan+rvv10 | 500 | La2Cr5O18 | 15.199 | 28 | −39672.23057 | 3.1799 5.6810 | 0.016 | 0.0015 |
| Our DFT code | r2scan+rvv10 | 500 | La2Cr5O18 | 15.228 | 28 | −39672.23010 | 3.1586 5.6587 | 0.004 | 0.0024 |
| Our DFT code | r2scan+rvv10 | 500 | La2Cr5O18 | 15.328 | 28 | −39671.91006 | 3.1480 5.6196 | 0.120 | 0.0007 |
| Our DFT code | r2scan+rvv10 | 500 | La2Cr5O18 | 15.582 | 28 | −39671.92658 | 3.0083 5.4774 | −0.049 | 0.0009 |
| Our DFT code | r2scan+rvv10 | 500 | La2Cr5O18 | 15.823 | 28 | −39671.91199 | 2.8939 5.3132 | −0.586 | 0.0014 |
| Our DFT code | r2scan+rvv10 | 500 | La2Cr5O18 | 15.629 | 28 | −39671.93040 | 2.9997 5.4460 | −0.137 | 0.0009 |
| Our DFT code | r2scan+rvv10 | 500 | La2Cr5O18 | 15.603 | 28 | −39671.93110 | 3.0226 5.4636 | −0.076 | 0.0018 |
| Our DFT code | r2scan+rvv10 | 500 | La2Cr5O18 | 15.563 | 28 | −39671.93237 | 3.0611 5.4901 | 0.009 | 0.0012 |
| Our DFT code | r2scan+rvv10 | 500 | La2Cr5O18 | 15.564 | 28 | −39671.93279 | 3.0601 5.4898 | 0.006 | 0.0010 |
| Our DFT code | r2scan+rvv10 | 500 | La2Cr5O18 | 15.176 | 28 | −39672.36407 | 3.1685 5.6843 | −0.009 | 0.0005 |
| Our DFT code | r2scan+rvv10 | 500 | La2Cr5O18 | 15.163 | 28 | −39672.36459 | 3.1785 5.6940 | −0.003 | 0.0012 |
| Our DFT code | r2scan+rvv10 | 500 | La2Cr5O18 | 15.402 | 28 | −39672.07390 | 3.0900 5.5549 | 0.160 | 0.0011 |
| Our DFT code | r2scan+rvv10 | 500 | La2Cr5O18 | 15.516 | 28 | −39672.07595 | 3.0255 5.4846 | 0.020 | 0.0016 |
| Our DFT code | r2scan+rvv10 | 500 | La2Cr5O18 | 15.682 | 28 | −39672.07397 | 2.9425 5.3920 | −0.229 | 0.0018 |
| Our DFT code | r2scan+rvv10 | 500 | La2Cr5O18 | 15.557 | 28 | −39672.07665 | 3.0089 5.4636 | −0.010 | 0.0016 |
| Our DFT code | r2scan+rvv10 | 500 | La2Cr5O18 | 15.573 | 28 | −39672.07649 | 3.0045 5.4565 | −0.025 | 0.0012 |
| Our DFT code | r2scan+rvv10 | 500 | La2Cr5O18 | 15.575 | 28 | −39672.07604 | 3.0078 5.4575 | −0.016 | 0.0015 |
| Our DFT code | r2scan+rvv10 | 500 | La2Cr5O18 | 15.196 | 28 | −39672.30011 | 3.1681 5.6759 | −0.005 | 0.0016 |
| Our DFT code | r2scan+rvv10 | 500 | La2Cr5O18 | 15.405 | 28 | −39672.15046 | 3.0615 5.5399 | 0.023 | 0.0014 |
| Our DFT code | r2scan+rvv10 | 500 | La2Cr5O18 | 15.366 | 28 | −39672.15284 | 3.0824 5.5664 | −0.001 | 0.0009 |
| Our DFT code | r2scan+rvv10 | 500 | La2Cr5O18 | 15.295 | 28 | −39672.15479 | 3.1262 5.6170 | −0.001 | 0.0012 |
| Our DFT code | r2scan+rvv10 | 500 | La2Cr5O18 | 15.316 | 28 | −39672.15434 | 3.1128 5.6021 | −0.001 | 0.0022 |
